# HSE06 under pressure for S1: LiSn2Pd2Cl9

Its self-consistent runs, the preliminary ones and those for corrections included. Energies and band edges depend on the cutoff and k-points, and different programs and functionals share no zero. A gap that is reported also takes in k-points off these meshes
| Program | Functional | Cutoff (eV) | Cell | Å³/atom | k-points | Energy (eV) | Band edges on its mesh (eV) | Pressure (GPa) | Largest force (eV/Å) |
| --- | --- | --- | --- | --- | --- | --- | --- | --- | --- |
| Our DFT code | r2scan+rvv10 | 500 | Li1Pd2Sn2Cl9 | 26.305 | 62 | −36007.27081 | 3.4525 4.8481 | −0.015 | 0.0025 |
| Our DFT code | r2scan+rvv10 | 500 | Li1Pd2Sn2Cl9 | 26.569 | 62 | −36007.26860 | 3.3437 4.7394 | −0.122 | 0.0013 |
| Our DFT code | r2scan+rvv10 | 500 | Li1Pd2Sn2Cl9 | 26.569 | 62 | −36007.26815 | 3.3120 4.7401 | −0.132 | 0.0003 |
| Our DFT code | r2scan+rvv10 | 500 | Li1Pd2Sn2Cl9 | 26.569 | 62 | −36007.26798 | 3.3489 4.7418 | −0.133 | 0.0015 |
| Our DFT code | r2scan+rvv10 | 500 | Li1Pd2Sn2Cl9 | 26.305 | 62 | −36007.26925 | 3.4581 4.8546 | −0.021 | 0.0016 |
| Our DFT code | r2scan+rvv10 | 500 | Li1Pd2Sn2Cl9 | 26.305 | 62 | −36007.26952 | 3.4495 4.8549 | 0.018 | 0.0022 |
| Our DFT code | r2scan+rvv10 | 500 | Li1Pd2Sn2Cl9 | 26.305 | 62 | −36007.26906 | 3.4329 4.8487 | −0.013 | 0.0017 |
| Our DFT code | r2scan+rvv10 | 500 | Li1Pd2Sn2Cl9 | 25.784 | 62 | −36007.26578 | 3.6887 5.0652 | 0.233 | 0.0016 |
| Our DFT code | r2scan+rvv10 | 500 | Li1Pd2Sn2Cl9 | 26.836 | 62 | −36007.26535 | 3.2202 4.6361 | −0.222 | 0.0014 |
| Our DFT code | r2scan+rvv10 | 500 | Li1Pd2Sn2Cl9 | 25.784 | 62 | −36007.26575 | 3.6881 5.0654 | 0.233 | 0.0004 |
| Our DFT code | r2scan+rvv10 | 500 | Li1Pd2Sn2Cl9 | 26.836 | 62 | −36007.26538 | 3.2209 4.6362 | −0.222 | 0.0008 |
| Our DFT code | hse06 | 500 | Li1Pd2Sn2Cl9 | 26.305 | 18 | −35946.75440 | 2.7597 5.2185 |  |  |
| Our DFT code | r2scan+rvv10 | 500 | Li1Pd2Sn2Cl9 | 25.784 | 18 | −36007.26572 | 3.6894 5.0654 |  |  |
| Our DFT code | r2scan+rvv10 | 500 | Li1Pd2Sn2Cl9 | 26.305 | 18 | −36007.27080 | 3.4526 4.8481 |  |  |
| Our DFT code | r2scan+rvv10 | 500 | Li1Pd2Sn2Cl9 | 26.836 | 18 | −36007.26537 | 3.2210 4.6362 |  |  |
| Our DFT code | hse06 | 500 | Li1Pd2Sn2Cl9 | 25.784 | 18 | −35946.68339 | 2.9949 5.4357 |  |  |
| Our DFT code | hse06 | 500 | Li1Pd2Sn2Cl9 | 26.305 | 18 | −35946.75482 | 2.7599 5.2205 |  |  |
| Our DFT code | hse06 | 500 | Li1Pd2Sn2Cl9 | 26.836 | 18 | −35946.81501 | 2.5291 5.0103 |  |  |
